# A search for the first reaction for S57: K12Mg4Zn3Sn5F36

Its self-consistent runs, the preliminary ones and those for corrections included. Energies and band edges depend on the cutoff and k-points, and different programs and functionals share no zero
| Program | Functional | Cutoff (eV) | Cell | Å³/atom | k-points | Energy (eV) | Pressure (GPa) | Largest force (eV/Å) |
| --- | --- | --- | --- | --- | --- | --- | --- | --- |
| VASP | r2scan+rvv10 (spin) | 500 | K1Mg1F3 | 12.656 | 10 | −38.78097 |  | 0.0000 |
| VASP | r2scan+rvv10 | 600 | K1Mg1F3 | 12.374 | 8 | −38.78333 | −0.049 | 0.0000 |
| VASP | r2scan+rvv10 | 600 | K1Mg1F3 | 12.374 | 28 | −38.78333 | −0.046 | 0.0000 |
| VASP | r2scan+rvv10 (spin) | 500 | K8Sn8F24 | 18.954 | 6 | −436.73153 |  | 0.0994 |
| VASP | r2scan+rvv10 | 600 | K8Sn8F24 | 17.909 | 6 | −436.90097 | 0.053 | 0.0091 |
| VASP | r2scan+rvv10 | 600 | K8Sn8F24 | 17.909 | 19 | −436.89854 | −0.020 | 0.0091 |
| VASP | r2scan+rvv10 (spin) | 500 | K1Zn1F3 | 13.207 | 10 | −39.43371 |  | 0.0000 |
| VASP | r2scan+rvv10 | 600 | K1Zn1F3 | 13.108 | 8 | −39.42547 | −0.063 | 0.0000 |
| VASP | r2scan+rvv10 | 600 | K1Zn1F3 | 13.108 | 28 | −39.42582 | −0.052 | 0.0000 |
| VASP | r2scan+rvv10 (spin) | 500 | Sn2O4 | 12.091 | 15 | −83.33456 |  | 0.0493 |
| VASP | r2scan+rvv10 | 600 | Sn2O4 | 12.034 | 12 | −83.33603 | −0.226 | 0.0032 |
| VASP | r2scan+rvv10 | 600 | Sn2O4 | 12.034 | 42 | −83.34061 | −0.148 | 0.0051 |
| VASP | r2scan+rvv10 (spin) | 500 | K2Sn1F6 | 15.207 | 12 | −84.74413 |  | 0.0206 |
| VASP | r2scan+rvv10 | 600 | K2Sn1F6 | 14.751 | 10 | −84.73742 | −0.027 | 0.0028 |
| VASP | r2scan+rvv10 | 600 | K2Sn1F6 | 14.751 | 26 | −84.73720 | −0.030 | 0.0027 |
